# The study of a defect in HSE06 for S1: Zn3Ag2As2O9

Its self-consistent runs, the preliminary ones and those for corrections included. Energies and band edges depend on the cutoff and k-points, and different programs and functionals share no zero. A gap that is reported also takes in k-points off these meshes
| Program | Functional | Cutoff (eV) | Cell | Å³/atom | k-points | Energy (eV) | Band edges on its mesh (eV) | Pressure (GPa) | Largest force (eV/Å) |
| --- | --- | --- | --- | --- | --- | --- | --- | --- | --- |
| Our DFT code | r2scan+rvv10 | 500 | Ag2Zn3As2O9 | 12.565 | 26 | −40016.07529 | 7.8529 9.1624 | −0.477 | 0.0704 |
| Our DFT code | r2scan+rvv10 | 500 | Ag2Zn3As2O9 | 12.529 | 26 | −40016.07672 | 7.8849 9.2170 | 0.007 | 0.0118 |
| Our DFT code | r2scan+rvv10 | 500 | Ag2Zn3As2O9 | 12.529 | 123 | −40016.07728 | 7.8927 9.2170 | 0.008 | 0.0116 |
| Our DFT code | r2scan (the frozen core as stored) | 500 | Ag2Zn3As2O9 | 12.529 | 26 | −40027.95004 | 7.8970 9.2791 | 1.328 | 0.0686 |
| Our DFT code | r2scan (the frozen core as stored) | 500 | Ag2Zn3As2O9 | 12.529 | 123 | −40027.95056 | 7.9050 9.2791 | 1.329 | 0.0684 |
| Our DFT code | r2scan (the frozen core as stored) | 500 | Ag2Zn3As2O9 | 12.529 | 123 | −40027.95056 | 7.9050 9.2791 |  |  |
| Our DFT code | hse06 (the frozen core as stored) | 500 | Ag2Zn3As2O9 | 12.529 | 51 | −39959.73554 | 7.0358 9.6452 |  |  |
| Our DFT code | r2scan (the frozen core as stored) | 500 | Ag2Zn3As2O9 | 12.529 | 51 | −40027.95053 | 7.9087 9.2791 | 1.329 | 0.0685 |
| VASP | r2scan | 420 | Ag2Zn3As2O9 | 12.529 | 51 | −172.71157 |  | 0.366 | 0.3017 |
| VASP | r2scan+rvv10 | 420 | Ag2Zn3As2O9 | 12.529 | 51 | −169.08613 |  | −0.870 | 0.3647 |
| Our DFT code | r2scan | 500 | Ag2Zn3As2O9 | 12.529 | 26 | −40027.93744 | 7.9003 9.2817 | 1.379 | 0.0588 |
| Our DFT code | r2scan | 500 | Ag2Zn3As2O9 | 12.529 | 123 | −40027.93797 | 7.9083 9.2816 | 1.380 | 0.0587 |
| Our DFT code | r2scan | 500 | Ag2Zn3As2O9 | 12.529 | 26 | −40027.93744 | 7.9003 9.2817 |  |  |
| Our DFT code | r2scan | 500 | Ag2Zn3As2O9 | 12.529 | 62 | −40027.93794 | 7.9119 9.2816 |  |  |

Its other runs
| Program | Run | Functional | Cutoff or basis | Atoms | k-mesh | Charge | Energy (eV) | Levels round the gap (eV) |
| --- | --- | --- | --- | --- | --- | --- | --- | --- |
| VASP | supercell | pbesol | 300 eV | 80 | one point |  | −427.16801 | 3.063 3.070 4.432 5.490 |
| VASP | supercell | pbesol | 300 eV | 79 | one point | +2 | −426.33340 | 2.954 2.976 3.009 4.493 |
| VASP | supercell | pbesol | 300 eV | 79 | one point | +2 | −426.56434 | 3.189 3.227 4.263 5.235 |
| VASP | supercell | pbesol | 300 eV | 79 | one point | +2 | −426.11974 | 2.992 3.040 3.168 4.504 |
| VASP | supercell | pbesol | 300 eV | 79 | one point |  | −419.13329 | 3.035 3.062 4.518 5.351 |
| VASP | supercell | pbesol | 300 eV | 79 | one point |  | −419.13233 | 3.034 3.059 4.517 5.351 |
| VASP | supercell | pbesol | 300 eV | 79 | one point |  | −419.12745 | 3.031 3.059 4.516 5.353 |
| VASP | supercell | pbesol | 300 eV | 79 | one point | +2 | −426.42246 | 3.159 3.260 4.286 5.194 |
| VASP | supercell | pbesol | 300 eV | 79 | one point | +1 | −422.33054 | 3.200 4.211 5.163 5.439; 3.179 3.209 4.251 5.210 |
| VASP | supercell | pbesol | 300 eV | 79 | one point | +1 | −422.31145 | 3.143 3.281 4.558 5.350; 3.141 3.160 3.523 4.611 |
| VASP | supercell | pbesol | 300 eV | 79 | one point | +1 | −422.31669 | 3.197 4.217 5.189 5.436; 3.174 3.207 4.256 5.232 |
| VASP | supercell | r2scan+rvv10 | 420 eV | 80 | one point |  | −845.50075 | 2.439 2.441 4.497 5.582 |
| VASP | supercell | r2scan+rvv10 | 420 eV | 79 | one point | +2 | −843.17610 | 2.591 2.641 4.296 5.260 |
| VASP | supercell | r2scan+rvv10 | 420 eV | 79 | one point |  | −836.23331 | 2.430 2.490 4.583 5.434 |
| VASP | supercell | r2scan+rvv10 | 420 eV | 79 | one point | +1 | −839.12421 | 2.556 2.830 4.609 5.439; 2.548 2.563 3.411 4.687 |
| VASP | supercell | pbesol | 300 eV | 80 | one point |  | −427.16482 | 3.056 3.076 4.431 5.487 |
| VASP | supercell | hse06 | 420 eV | 79 | one point | +2 | −510.31991 | 1.724 1.770 4.714 5.708 |
| VASP | supercell | hse06 | 420 eV | 80 | one point |  | −513.41711 | 1.560 1.568 4.908 6.021 |
| VASP | supercell | hse06 | 420 eV | 79 | one point | +1 | −506.06128 | 1.694 2.433 5.005 5.835; 1.679 1.698 3.708 5.109 |
| VASP | supercell | hse06 | 420 eV | 79 | one point |  | −503.12964 | 1.570 2.002 4.986 5.845 |
